# HSE06 under pressure for S1: Zn3BP3O12

Its self-consistent runs, the preliminary ones and those for corrections included. Energies and band edges depend on the cutoff and k-points, and different programs and functionals share no zero. A gap that is reported also takes in k-points off these meshes
| Program | Functional | Cutoff (eV) | Cell | Å³/atom | k-points | Energy (eV) | Band edges on its mesh (eV) | Pressure (GPa) | Largest force (eV/Å) |
| --- | --- | --- | --- | --- | --- | --- | --- | --- | --- |
| Our DFT code | r2scan+rvv10 | 500 | Zn6B2P6O24 | 11.126 | 33 | −38472.99314 | 4.3937 9.0840 | −0.044 | 0.0012 |
| Our DFT code | r2scan+rvv10 | 500 | Zn6B2P6O24 | 11.238 | 33 | −38472.98118 | 4.2530 8.9207 | −0.718 | 0.0008 |
| Our DFT code | r2scan+rvv10 | 500 | Zn6B2P6O24 | 11.238 | 33 | −38472.97349 | 4.2643 8.9208 | −0.855 | 0.0007 |
| Our DFT code | r2scan+rvv10 | 500 | Zn6B2P6O24 | 11.238 | 33 | −38472.97067 | 4.2668 8.9067 | −0.968 | 0.0014 |
| Our DFT code | r2scan+rvv10 | 500 | Zn6B2P6O24 | 11.126 | 33 | −38472.98469 | 4.4067 9.0803 | −0.173 | 0.0010 |
| Our DFT code | r2scan+rvv10 | 500 | Zn6B2P6O24 | 10.906 | 33 | −38472.95671 | 4.6834 9.4116 | 1.406 | 0.0010 |
| Our DFT code | r2scan+rvv10 | 500 | Zn6B2P6O24 | 11.351 | 33 | −38472.95696 | 4.1127 8.7612 | −1.363 | 0.0005 |
| Our DFT code | hse06 | 500 | Zn6B2P6O24 | 11.126 | 8 | −38396.35106 | 3.4833 9.5909 |  |  |
| Our DFT code | r2scan+rvv10 | 500 | Zn6B2P6O24 | 10.906 | 11 | −38472.95674 | 4.6771 9.4116 |  |  |
| Our DFT code | r2scan+rvv10 | 500 | Zn6B2P6O24 | 11.126 | 11 | −38472.99310 | 4.3932 9.0840 |  |  |
| Our DFT code | r2scan+rvv10 | 500 | Zn6B2P6O24 | 11.351 | 11 | −38472.95694 | 4.1145 8.7612 |  |  |
| Our DFT code | hse06 | 500 | Zn6B2P6O24 | 10.906 | 8 | −38396.14915 | 3.7501 9.9197 |  |  |
| Our DFT code | hse06 | 500 | Zn6B2P6O24 | 11.126 | 8 | −38396.34528 | 3.4833 9.5960 |  |  |
| Our DFT code | hse06 | 500 | Zn6B2P6O24 | 11.351 | 8 | −38396.47074 | 3.2193 9.2773 |  |  |
